# A search under pressure: LiLaYGe3Se9Cl

DFT here is VASP in r²SCAN+rVV10.

P1 at 1.5 GPa, as DFT relaxed it:
P1; a 6.167, b 7.250, c 9.194, α 80.0, β 76.5, γ 80.0
Li 0.575 0.982 0.195
La 0.297 0.435 0.964
Y 0.189 0.095 0.540
Ge 0.607 0.857 0.820
Ge 0.998 0.697 0.426
Ge 0.779 0.392 0.303
Se 0.357 0.752 0.421
Se 0.830 0.419 0.552
Se 0.683 0.103 0.922
Se 0.229 0.849 0.828
Se 0.045 0.150 0.201
Se 0.765 0.554 0.909
Se 0.909 0.691 0.186
Se 0.760 0.954 0.549
Se 0.432 0.316 0.281
Cl 0.300 0.329 0.688
Li has 4 Se at 2.49–2.68 Å; La has 8 Se/Cl at 2.78–3.38 Å; Y has 6 Se/Cl at 2.62–2.98 Å; Ge has 4 Se at 2.30–2.47 Å.

VASP's OSZICAR for P1 at 1.5 GPa, and the stress from its OUTCAR, to which the script adds a correction for the finite basis (the Pulay stress):
       N       E                     dE             d eps       ncg     rms          rms(c)
DAV:   1    -0.244161482973E+03   -0.24416E+03   -0.34810E+00  7456   0.138E+01    0.231E+00
DAV:   2    -0.244130485420E+03    0.30998E-01   -0.33803E-01  8312   0.566E+00    0.206E+00
DAV:   3    -0.244127478197E+03    0.30072E-02   -0.50178E-02  8488   0.158E+00    0.132E+00
DAV:   4    -0.244127757280E+03   -0.27908E-03   -0.10359E-02  8144   0.899E-01    0.401E-01
DAV:   5    -0.244128363258E+03   -0.60598E-03   -0.27744E-03  8624   0.319E-01    0.177E-01
DAV:   6    -0.244128369719E+03   -0.64605E-05   -0.19362E-04  7976   0.780E-02    0.157E-01
DAV:   7    -0.244128360543E+03    0.91758E-05   -0.65175E-05  6928   0.640E-02    0.323E-02
DAV:   8    -0.244128355965E+03    0.45784E-05   -0.12637E-05  4712   0.449E-02
   1 F= -.24412836E+03 E0= -.24412836E+03  d E =-.492150E-25
  in kB      14.31202    14.21467    13.87340    -0.06328    -0.02254     0.21369
  external pressure =       14.13 kB  Pullay stress =        0.00 kB

P3 at 1.5 GPa, as DFT relaxed it:
Pm; a 6.959, b 3.853, c 15.188, α 90.0, β 100.2, γ 90.0
Li 1a 0.907 0.000 0.968
La 1b 0.918 0.500 0.643
Y 1a 0.505 0.000 0.313
Ge 1b 0.460 0.500 0.041
Ge 1b 0.968 0.500 0.320
Ge 1a 0.539 0.000 0.728
Se 1a 0.587 0.000 0.580
Se 1a 0.875 0.000 0.223
Se 1b 0.754 0.500 0.423
Se 1b 0.365 0.500 0.776
Se 1b 0.791 0.500 0.045
Se 1b 0.355 0.500 0.180
Se 1b 0.287 0.500 0.396
Se 1a 0.869 0.000 0.799
Se 1a 0.295 0.000 0.961
Cl 1a 0.119 0.000 0.568
Li has 4 Se at 2.46–2.72 Å; La has 8 Se/Cl at 2.74–3.39 Å; Y has 7 Se at 2.85–3.12 Å; Ge has 4 Se at 2.29–2.46 Å.

VASP's OSZICAR for P3 at 1.5 GPa, and the stress from its OUTCAR, to which the script adds a correction for the finite basis (the Pulay stress):
       N       E                     dE             d eps       ncg     rms          rms(c)
DAV:   1    -0.244250351982E+03   -0.24425E+03   -0.33142E+00  6896   0.133E+01    0.229E+00
DAV:   2    -0.244222326061E+03    0.28026E-01   -0.33596E-01  8000   0.579E+00    0.223E+00
DAV:   3    -0.244220658253E+03    0.16678E-02   -0.38391E-02  7256   0.122E+00    0.153E+00
DAV:   4    -0.244219928383E+03    0.72987E-03   -0.10499E-02  7920   0.108E+00    0.620E-01
DAV:   5    -0.244220763967E+03   -0.83558E-03   -0.47445E-03  7512   0.362E-01    0.164E-01
DAV:   6    -0.244220798995E+03   -0.35028E-04   -0.37283E-04  6640   0.105E-01    0.168E-01
DAV:   7    -0.244220783079E+03    0.15917E-04   -0.94768E-05  6744   0.604E-02    0.941E-02
DAV:   8    -0.244220804371E+03   -0.21292E-04   -0.72698E-05  6536   0.524E-02    0.325E-02
DAV:   9    -0.244220805823E+03   -0.14525E-05   -0.83351E-06  3840   0.227E-02
   1 F= -.24422081E+03 E0= -.24422081E+03  d E =-.124660E-11
  in kB      14.33319    14.01406    15.06812     0.00000     0.00000    -0.08127
  external pressure =       14.47 kB  Pullay stress =        0.00 kB

P5 at 1.5 GPa, as DFT relaxed it:
Pm; a 13.888, b 3.845, c 15.225, α 90.0, β 100.1, γ 90.0
Li 1b 0.542 0.500 0.039
Li 1b 0.043 0.500 0.029
La 1b 0.753 0.500 0.690
La 1a 0.044 0.000 0.352
Y 1a 0.542 0.000 0.359
Y 1b 0.247 0.500 0.684
Ge 1a 0.770 0.000 0.969
Ge 1a 0.516 0.000 0.681
Ge 1b 0.726 0.500 0.275
Ge 1a 0.264 0.000 0.956
Ge 1a 0.016 0.000 0.673
Ge 1b 0.238 0.500 0.272
Se 1b 0.699 0.500 0.421
Se 1b 0.559 0.500 0.781
Se 1a 0.618 0.000 0.574
Se 1a 0.810 0.000 0.224
Se 1a 0.604 0.000 0.962
Se 1a 0.829 0.000 0.834
Se 1a 0.860 0.000 0.593
Se 1b 0.558 0.500 0.211
Se 1b 0.853 0.500 0.049
Se 1b 0.210 0.500 0.418
Se 1b 0.059 0.500 0.771
Se 1a 0.125 0.000 0.572
Se 1a 0.329 0.000 0.228
Se 1a 0.098 0.000 0.949
Se 1a 0.319 0.000 0.817
Se 1a 0.358 0.000 0.603
Se 1b 0.074 0.500 0.198
Se 1b 0.346 0.500 0.037
Cl 1b 0.940 0.500 0.423
Cl 1b 0.446 0.500 0.424
Li has 4 Se at 2.46–2.73 Å; La has 7 or 8 Se/Cl at 2.74–3.48 Å; Y has 7 or 8 Se/Cl at 2.63–3.27 Å; Ge has 4 Se at 2.29–2.45 Å.

VASP's OSZICAR for P5 at 1.5 GPa, and the stress from its OUTCAR, to which the script adds a correction for the finite basis (the Pulay stress):
       N       E                     dE             d eps       ncg     rms          rms(c)
DAV:   1    -0.488316484060E+03   -0.48832E+03   -0.66110E+00  8720   0.161E+01    0.299E+00
DAV:   2    -0.488245835768E+03    0.70648E-01   -0.76079E-01 10120   0.732E+00    0.265E+00
DAV:   3    -0.488254346694E+03   -0.85109E-02   -0.24302E-01 10472   0.221E+00    0.206E+00
DAV:   4    -0.488254872708E+03   -0.52601E-03   -0.24415E-02 10456   0.970E-01    0.118E+00
DAV:   5    -0.488256079400E+03   -0.12067E-02   -0.23223E-02 10152   0.913E-01    0.354E-01
DAV:   6    -0.488256369709E+03   -0.29031E-03   -0.54448E-03 10296   0.374E-01    0.257E-01
DAV:   7    -0.488256471983E+03   -0.10227E-03   -0.77372E-04 10496   0.159E-01    0.175E-01
DAV:   8    -0.488256493660E+03   -0.21677E-04   -0.13245E-04  9336   0.656E-02    0.118E-01
DAV:   9    -0.488256507065E+03   -0.13404E-04   -0.23954E-05  5320   0.575E-02    0.312E-02
DAV:  10    -0.488256510373E+03   -0.33083E-05   -0.35968E-05  5528   0.448E-02
   1 F= -.48825651E+03 E0= -.48825651E+03  d E =-.472293E-13
  in kB      14.77706    14.65547    14.87610     0.00000     0.00000     0.02763
  external pressure =       14.77 kB  Pullay stress =        0.00 kB

GeSe2 at 1.5 GPa, as DFT relaxed it:
I-42d; a 5.550, b 5.550, c 9.892, α 90.0, β 90.0, γ 90.0
Ge 4b 0.500 0.500 0.000
Se 8d 0.237 0.250 0.125
Ge has 4 Se at 2.36 Å.

VASP's OSZICAR for GeSe2 at 1.5 GPa, and the stress from its OUTCAR, to which the script adds a correction for the finite basis (the Pulay stress):
       N       E                     dE             d eps       ncg     rms          rms(c)
DAV:   1    -0.853223569265E+02   -0.85322E+02   -0.14746E+00  2112   0.178E+01    0.837E-01
DAV:   2    -0.853014945948E+02    0.20862E-01   -0.16573E-01  2208   0.732E+00    0.605E-01
DAV:   3    -0.853018119816E+02   -0.31739E-03   -0.22552E-02  2472   0.161E+00    0.415E-01
DAV:   4    -0.853020687646E+02   -0.25678E-03   -0.22824E-03  2320   0.557E-01    0.204E-01
DAV:   5    -0.853021630750E+02   -0.94310E-04   -0.25454E-04  2424   0.117E-01    0.689E-02
DAV:   6    -0.853021478456E+02    0.15229E-04   -0.20312E-05  2096   0.345E-02    0.200E-02
DAV:   7    -0.853021459570E+02    0.18885E-05   -0.10314E-06  1136   0.125E-02    0.759E-03
DAV:   8    -0.853021454651E+02    0.49192E-06   -0.62398E-07  1096   0.132E-02
   1 F= -.85302145E+02 E0= -.85302145E+02  d E =-.269953E-13
  in kB      13.47349    13.47349    13.58990     0.00000     0.00000    -0.00000
  external pressure =       13.51 kB  Pullay stress =        0.00 kB

LiLa3GeSe7 at 1.5 GPa, as DFT relaxed it:
P63; a 10.689, b 10.689, c 6.026, α 90.0, β 90.0, γ 120.0
Li 2a 0.000 0.000 0.613
La 6c 0.773 0.642 0.873
Ge 2b 0.667 0.333 0.457
Se 2b 0.667 0.333 0.074
Se 6c 0.091 0.843 0.857
Se 6c 0.900 0.481 0.607
Li has 6 Se at 2.74–2.78 Å; La has 8 Se at 2.97–3.28 Å; Ge has 4 Se at 2.31–2.37 Å.

VASP's OSZICAR for LiLa3GeSe7 at 1.5 GPa, and the stress from its OUTCAR, to which the script adds a correction for the finite basis (the Pulay stress):
       N       E                     dE             d eps       ncg     rms          rms(c)
DAV:   1    -0.451520168719E+03   -0.45152E+03   -0.77121E+00  4044   0.228E+01    0.357E+00
DAV:   2    -0.451450309378E+03    0.69859E-01   -0.90255E-01  3936   0.167E+01    0.278E+00
DAV:   3    -0.451465942069E+03   -0.15633E-01   -0.44424E-01  4464   0.702E+00    0.171E+00
DAV:   4    -0.451480593190E+03   -0.14651E-01   -0.16605E-01  4424   0.548E+00    0.105E+00
DAV:   5    -0.451482548532E+03   -0.19553E-02   -0.56080E-02  4248   0.299E+00    0.982E-01
DAV:   6    -0.451487515155E+03   -0.49666E-02   -0.39013E-02  4448   0.197E+00    0.170E+00
DAV:   7    -0.451488859133E+03   -0.13440E-02   -0.13132E-02  4112   0.145E+00    0.131E+00
DAV:   8    -0.451489827850E+03   -0.96872E-03   -0.67288E-03  4384   0.734E-01    0.952E-01
DAV:   9    -0.451490034578E+03   -0.20673E-03   -0.33458E-03  4464   0.560E-01    0.536E-01
DAV:  10    -0.451489582693E+03    0.45189E-03   -0.13526E-03  4352   0.513E-01    0.508E-01
DAV:  11    -0.451488980537E+03    0.60216E-03   -0.22509E-03  3816   0.532E-01    0.425E-01
DAV:  12    -0.451488968952E+03    0.11584E-04   -0.68206E-04  4176   0.242E-01    0.309E-01
DAV:  13    -0.451488985044E+03   -0.16092E-04   -0.27966E-04  3608   0.184E-01    0.283E-01
DAV:  14    -0.451488999729E+03   -0.14685E-04   -0.11909E-04  2776   0.118E-01    0.310E-01
DAV:  15    -0.451488992168E+03    0.75614E-05   -0.15627E-04  3144   0.122E-01    0.273E-01
DAV:  16    -0.451488986438E+03    0.57291E-05   -0.71464E-05  2520   0.116E-01
   1 F= -.45148899E+03 E0= -.45148899E+03  d E =-.566786E-17
  in kB      15.05341    15.05341    18.67037     0.00000     0.00000     0.00000
  external pressure =       16.26 kB  Pullay stress =        0.00 kB

Y2Se3 at 1.5 GPa, as DFT relaxed it:
Pnma; a 11.042, b 3.992, c 10.850, α 90.0, β 90.0, γ 90.0
Y 4c 0.806 0.250 0.498
Y 4c 0.487 0.250 0.688
Se 4c 0.726 0.250 0.803
Se 4c 0.381 0.250 0.444
Se 4c 0.045 0.250 0.375
Y has 7 or 8 Se at 2.85–3.42 Å.

VASP's OSZICAR for Y2Se3 at 1.5 GPa, and the stress from its OUTCAR, to which the script adds a correction for the finite basis (the Pulay stress):
       N       E                     dE             d eps       ncg     rms          rms(c)
DAV:   1    -0.374424946724E+03   -0.37442E+03   -0.56969E+00  3752   0.768E+00    0.207E+00
DAV:   2    -0.374286562986E+03    0.13838E+00   -0.44506E-01  4464   0.166E+00    0.126E+00
DAV:   3    -0.374278214434E+03    0.83486E-02   -0.80056E-02  4424   0.632E-01    0.173E+00
DAV:   4    -0.374279581016E+03   -0.13666E-02   -0.25215E-03  4848   0.124E-01    0.147E+00
DAV:   5    -0.374279765500E+03   -0.18448E-03   -0.20626E-02  4464   0.408E-01    0.802E-01
DAV:   6    -0.374279416128E+03    0.34937E-03   -0.16516E-03  4216   0.108E-01    0.235E-01
DAV:   7    -0.374279410757E+03    0.53718E-05   -0.10561E-04  4280   0.242E-02    0.181E-01
DAV:   8    -0.374279404854E+03    0.59026E-05   -0.45641E-05  4152   0.176E-02
   1 F= -.37427940E+03 E0= -.37427940E+03  d E =-.429487E-30
  in kB      14.84445    13.33772    15.21528     0.00000     0.00000     0.00000
  external pressure =       14.47 kB  Pullay stress =        0.00 kB

LaSeCl at 1.5 GPa, as DFT relaxed it:
Pnma; a 7.550, b 4.325, c 9.041, α 90.0, β 90.0, γ 90.0
La 4c 0.258 0.250 0.869
Se 4c 0.458 0.250 0.172
Cl 4c 0.865 0.250 0.940
La has 9 Se/Cl at 2.91–3.24 Å.

VASP's OSZICAR for LaSeCl at 1.5 GPa, and the stress from its OUTCAR, to which the script adds a correction for the finite basis (the Pulay stress):
       N       E                     dE             d eps       ncg     rms          rms(c)
DAV:   1    -0.228081582138E+03   -0.22808E+03   -0.95519E+00  2800   0.268E+01    0.674E+00
DAV:   2    -0.227826936295E+03    0.25465E+00   -0.17786E+00  3088   0.221E+01    0.254E+00
DAV:   3    -0.227755034948E+03    0.71901E-01   -0.58287E-01  3248   0.686E+00    0.351E+00
DAV:   4    -0.227782913568E+03   -0.27879E-01   -0.91101E-02  3128   0.414E+00    0.110E+00
DAV:   5    -0.227760249801E+03    0.22664E-01   -0.69792E-02  3168   0.284E+00    0.813E-01
DAV:   6    -0.227762847607E+03   -0.25978E-02   -0.42370E-02  3152   0.158E+00    0.153E+00
DAV:   7    -0.227763710429E+03   -0.86282E-03   -0.61979E-03  3264   0.909E-01    0.218E+00
DAV:   8    -0.227763476180E+03    0.23425E-03   -0.10810E-03  3264   0.388E-01    0.165E+00
DAV:   9    -0.227763252490E+03    0.22369E-03   -0.16976E-03  3104   0.230E-01    0.363E-01
DAV:  10    -0.227763239885E+03    0.12605E-04   -0.25466E-04  2888   0.216E-01    0.248E-01
DAV:  11    -0.227763140678E+03    0.99206E-04   -0.88191E-05  2936   0.113E-01    0.296E-01
DAV:  12    -0.227763046361E+03    0.94317E-04   -0.43235E-04  3192   0.160E-01    0.294E-01
DAV:  13    -0.227763063750E+03   -0.17389E-04   -0.70277E-05  2864   0.109E-01    0.258E-01
DAV:  14    -0.227763058923E+03    0.48272E-05   -0.17392E-06  1536   0.340E-02    0.194E-01
DAV:  15    -0.227763055735E+03    0.31877E-05   -0.11148E-04  2600   0.517E-02    0.404E-02
DAV:  16    -0.227763055939E+03   -0.20405E-06   -0.97074E-06  1848   0.738E-02
   1 F= -.22776306E+03 E0= -.22776306E+03  d E =-.517886E-16
  in kB      14.65616    14.09831    14.40731     0.00000     0.00000     0.00000
  external pressure =       14.39 kB  Pullay stress =        0.00 kB

LiCl at 1.5 GPa, as DFT relaxed it:
Fm-3m; a 5.022, b 5.022, c 5.022, α 90.0, β 90.0, γ 90.0
Li 4b 0.500 0.000 0.000
Cl 4a 0.000 0.000 0.000
Li has 6 Cl at 2.51 Å.

VASP's OSZICAR for LiCl at 1.5 GPa, and the stress from its OUTCAR, to which the script adds a correction for the finite basis (the Pulay stress):
       N       E                     dE             d eps       ncg     rms          rms(c)
DAV:   1    -0.140390079444E+02   -0.14039E+02   -0.30573E-01  1888   0.231E+00    0.123E+00
DAV:   2    -0.140346883103E+02    0.43196E-02   -0.19824E-02  2688   0.403E-01    0.814E-01
DAV:   3    -0.140353838280E+02   -0.69552E-03   -0.70009E-03  2256   0.240E-01    0.271E-01
DAV:   4    -0.140355945531E+02   -0.21073E-03   -0.38654E-04  2240   0.769E-02    0.117E-01
DAV:   5    -0.140356918515E+02   -0.97298E-04   -0.83856E-05  2320   0.496E-02    0.209E-02
DAV:   6    -0.140356938402E+02   -0.19887E-05   -0.81417E-07  2512   0.456E-03    0.682E-03
DAV:   7    -0.140356950249E+02   -0.11847E-05   -0.63718E-08  1872   0.121E-03    0.106E-03
DAV:   8    -0.140356951637E+02   -0.13882E-06   -0.46402E-09  1488   0.402E-04
   1 F= -.14035695E+02 E0= -.14035695E+02  d E =-.393807E-74
  in kB      14.21407    14.21407    14.21407    -0.00000    -0.00000     0.00000
  external pressure =       14.21 kB  Pullay stress =        0.00 kB
